# A search under pressure: ErAs3O9

DFT here is VASP in r²SCAN+rVV10.

S522 at 20 GPa, as DFT relaxed it:
R3m; a 9.223, b 9.223, c 9.740, α 90.0, β 90.0, γ 120.0
Er 3a 0.000 0.000 0.047
Er 3a 0.000 0.000 0.633
As 18c 0.019 0.687 0.473
O 9b 0.243 0.757 0.514
O 9b 0.808 0.192 0.421
O 18c 0.743 0.741 0.640
O 9b 0.092 0.185 0.440
O 9b 0.866 0.134 0.173
Er has 9 or 12 O at 2.30–2.53 Å; As has 6 O at 1.74–1.88 Å.

VASP's OSZICAR for S522 at 20 GPa, and the stress from its OUTCAR, to which the script adds a correction for the finite basis (the Pulay stress):
       N       E                     dE             d eps       ncg     rms          rms(c)
DAV:   1    -0.302895779078E+03   -0.30290E+03   -0.54703E+00  5984   0.183E+01    0.281E+00
DAV:   2    -0.302910241075E+03   -0.14462E-01   -0.42166E-01  6000   0.384E+00    0.172E+00
DAV:   3    -0.302909440870E+03    0.80021E-03   -0.89540E-02  6896   0.190E+00    0.500E-01
DAV:   4    -0.302907438186E+03    0.20027E-02   -0.87500E-03  5896   0.715E-01    0.307E-01
DAV:   5    -0.302907078586E+03    0.35960E-03   -0.33163E-03  6712   0.393E-01    0.403E-02
DAV:   6    -0.302907099160E+03   -0.20574E-04   -0.30226E-04  5304   0.131E-01    0.210E-02
DAV:   7    -0.302907108541E+03   -0.93812E-05   -0.31477E-05  4184   0.446E-02    0.849E-03
DAV:   8    -0.302907109781E+03   -0.12399E-05   -0.63056E-06  3224   0.333E-02
   1 F= -.30290711E+03 E0= -.30290711E+03  d E =-.837055E-27
  in kB     197.65570   197.65570   197.67906     0.00000    -0.00000    -0.00000
  external pressure =      197.66 kB  Pullay stress =        0.00 kB

P1 at 20 GPa, as DFT relaxed it:
C2; a 11.138, b 4.445, c 4.758, α 90.0, β 102.2, γ 90.0
Er 2b 0.000 0.527 0.500
As 4c 0.247 0.162 0.757
As 2a 0.000 0.033 0.000
O 4c 0.190 0.356 0.419
O 4c 0.298 0.009 0.102
O 4c 0.409 0.519 0.283
O 4c 0.102 0.826 0.242
O 2a 0.000 0.398 0.000
Er has 12 O at 2.27–2.62 Å; As has 5 or 6 O at 1.62–1.85 Å.

VASP's OSZICAR for P1 at 20 GPa, and the stress from its OUTCAR, to which the script adds a correction for the finite basis (the Pulay stress):
       N       E                     dE             d eps       ncg     rms          rms(c)
DAV:   1    -0.150908324759E+03   -0.15091E+03   -0.33285E+00 12008   0.227E+01    0.210E+00
DAV:   2    -0.150925399696E+03   -0.17075E-01   -0.43445E-01 10936   0.732E+00    0.115E+00
DAV:   3    -0.150931196084E+03   -0.57964E-02   -0.90801E-02 13240   0.270E+00    0.514E-01
DAV:   4    -0.150931183183E+03    0.12901E-04   -0.38544E-03 12728   0.765E-01    0.176E-01
DAV:   5    -0.150931219522E+03   -0.36338E-04   -0.73793E-04 12232   0.287E-01    0.439E-02
DAV:   6    -0.150931246388E+03   -0.26866E-04   -0.14895E-04 12848   0.116E-01    0.256E-02
DAV:   7    -0.150931255944E+03   -0.95564E-05   -0.20658E-05  9976   0.640E-02    0.886E-03
DAV:   8    -0.150931261055E+03   -0.51112E-05   -0.30011E-06  6576   0.239E-02    0.196E-03
DAV:   9    -0.150931261559E+03   -0.50365E-06   -0.14001E-06  5544   0.181E-02
   1 F= -.15093126E+03 E0= -.15093126E+03  d E =-.363270E-30
  in kB     197.03068   197.21400   197.02897     0.00000     0.00000    -0.05605
  external pressure =      197.09 kB  Pullay stress =        0.00 kB

P2 at 20 GPa, as DFT relaxed it:
P-1; a 4.733, b 6.038, c 8.992, α 71.6, β 81.4, γ 76.3
Er 2i 0.843 0.269 0.629
As 2i 0.888 0.444 0.151
As 2i 0.343 0.992 0.890
As 2i 0.404 0.213 0.393
O 2i 0.906 0.137 0.160
O 2i 0.685 0.640 0.464
O 2i 0.590 0.963 0.735
O 2i 0.241 0.436 0.041
O 2i 0.536 0.457 0.257
O 2i 0.749 0.041 0.466
O 2i 0.957 0.639 0.662
O 2i 0.622 0.148 0.917
O 2i 0.105 0.258 0.833
Er has 12 O at 2.28–2.72 Å; As has 5 or 6 O at 1.69–1.88 Å.

VASP's OSZICAR for P2 at 20 GPa, and the stress from its OUTCAR, to which the script adds a correction for the finite basis (the Pulay stress):
       N       E                     dE             d eps       ncg     rms          rms(c)
DAV:   1    -0.302290386334E+03   -0.30229E+03   -0.53873E+00 14460   0.184E+01    0.274E+00
DAV:   2    -0.302293454214E+03   -0.30679E-02   -0.42694E-01 14084   0.425E+00    0.164E+00
DAV:   3    -0.302294042152E+03   -0.58794E-03   -0.94743E-02 16532   0.192E+00    0.562E-01
DAV:   4    -0.302292281276E+03    0.17609E-02   -0.11342E-02 13852   0.981E-01    0.226E-01
DAV:   5    -0.302292352128E+03   -0.70852E-04   -0.16908E-03 16484   0.277E-01    0.477E-02
DAV:   6    -0.302292360021E+03   -0.78928E-05   -0.11619E-04 13548   0.110E-01    0.246E-02
DAV:   7    -0.302292362940E+03   -0.29197E-05   -0.43538E-05 11108   0.576E-02
   1 F= -.30229236E+03 E0= -.30229236E+03  d E =-.382926E-11
  in kB     196.90662   197.06643   196.89018    -0.02708    -0.10762     0.04083
  external pressure =      196.95 kB  Pullay stress =        0.00 kB

S2 at 20 GPa, as DFT relaxed it:
P-3m1; a 8.167, b 8.167, c 4.539, α 90.0, β 90.0, γ 120.0
Er 2d 0.333 0.667 0.511
As 6g 0.674 0.000 0.000
O 6i 0.460 0.920 0.778
O 6i 0.875 0.751 0.229
O 6i 0.212 0.424 0.221
Er has 6 O at 2.16 Å; As has 6 O at 1.77–1.83 Å.

VASP's OSZICAR for S2 at 20 GPa, and the stress from its OUTCAR, to which the script adds a correction for the finite basis (the Pulay stress):
       N       E                     dE             d eps       ncg     rms          rms(c)
DAV:   1    -0.304364465078E+03   -0.30436E+03   -0.49876E+00  6272   0.174E+01    0.282E+00
DAV:   2    -0.304373960435E+03   -0.94954E-02   -0.47612E-01  6384   0.408E+00    0.173E+00
DAV:   3    -0.304374573668E+03   -0.61323E-03   -0.10015E-01  7536   0.191E+00    0.509E-01
DAV:   4    -0.304372209350E+03    0.23643E-02   -0.10565E-02  6216   0.867E-01    0.257E-01
DAV:   5    -0.304372436608E+03   -0.22726E-03   -0.29402E-03  7464   0.320E-01    0.532E-02
DAV:   6    -0.304372410808E+03    0.25800E-04   -0.23800E-04  5840   0.140E-01    0.205E-02
DAV:   7    -0.304372431713E+03   -0.20905E-04   -0.66790E-05  5400   0.456E-02    0.750E-03
DAV:   8    -0.304372429134E+03    0.25795E-05   -0.37753E-06  3392   0.263E-02
   1 F= -.30437243E+03 E0= -.30437243E+03  d E =-.119091E-37
  in kB     197.37787   197.37787   196.92183     0.00000     0.00000     0.00000
  external pressure =      197.23 kB  Pullay stress =        0.00 kB

ErAsO4 at 20 GPa, as DFT relaxed it:
I41/a (origin choice 1); a 4.813, b 4.813, c 10.630, α 90.0, β 90.0, γ 90.0
Er 4a 0.000 0.500 0.250
As 4b 0.500 0.000 0.250
O 16f 0.752 0.155 0.167
Er has 8 O at 2.23–2.27 Å; As has 4 O at 1.67 Å.

VASP's OSZICAR for ErAsO4 at 20 GPa, and the stress from its OUTCAR, to which the script adds a correction for the finite basis (the Pulay stress):
       N       E                     dE             d eps       ncg     rms          rms(c)
DAV:   1    -0.173676578958E+03   -0.17368E+03   -0.33395E+00  5088   0.207E+01    0.271E+00
DAV:   2    -0.173679537374E+03   -0.29584E-02   -0.37152E-01  5056   0.630E+00    0.152E+00
DAV:   3    -0.173682288277E+03   -0.27509E-02   -0.55476E-02  5928   0.203E+00    0.489E-01
DAV:   4    -0.173682319449E+03   -0.31172E-04   -0.35300E-03  4984   0.485E-01    0.233E-01
DAV:   5    -0.173682518804E+03   -0.19936E-03   -0.40548E-04  5528   0.289E-01    0.486E-02
DAV:   6    -0.173682522958E+03   -0.41533E-05   -0.56983E-05  4824   0.702E-02    0.156E-02
DAV:   7    -0.173682527546E+03   -0.45882E-05   -0.67752E-06  2728   0.310E-02    0.331E-03
DAV:   8    -0.173682527120E+03    0.42573E-06   -0.15872E-06  2208   0.238E-02
   1 F= -.17368253E+03 E0= -.17368253E+03  d E =-.220168E-25
  in kB     198.61170   198.61170   198.47972     0.00156     0.00000    -0.00000
  external pressure =      198.57 kB  Pullay stress =        0.00 kB

As2O5 at 20 GPa, as DFT relaxed it:
C2/c; a 11.402, b 4.401, c 4.868, α 90.0, β 104.0, γ 90.0
As 8f 0.363 0.733 0.715
O 8f 0.401 0.592 0.053
O 8f 0.299 0.085 0.871
O 4e 0.000 0.420 0.750
As has 6 O at 1.71–1.95 Å.

VASP's OSZICAR for As2O5 at 20 GPa, and the stress from its OUTCAR, to which the script adds a correction for the finite basis (the Pulay stress):
       N       E                     dE             d eps       ncg     rms          rms(c)
DAV:   1    -0.130369278839E+03   -0.13037E+03   -0.40836E+00 12156   0.243E+01    0.241E+00
DAV:   2    -0.130314223589E+03    0.55055E-01   -0.54682E-01 11972   0.101E+01    0.103E+00
DAV:   3    -0.130322186461E+03   -0.79629E-02   -0.11275E-01 13804   0.227E+00    0.531E-01
DAV:   4    -0.130322361308E+03   -0.17485E-03   -0.11988E-02 12316   0.139E+00    0.247E-01
DAV:   5    -0.130321647382E+03    0.71393E-03   -0.17132E-03 13828   0.665E-01    0.419E-02
DAV:   6    -0.130321685251E+03   -0.37868E-04   -0.62174E-04 12820   0.182E-01    0.258E-02
DAV:   7    -0.130321697058E+03   -0.11807E-04   -0.44588E-05 11100   0.738E-02    0.132E-02
DAV:   8    -0.130321701258E+03   -0.42003E-05   -0.36454E-06  6868   0.247E-02    0.547E-03
DAV:   9    -0.130321705518E+03   -0.42603E-05   -0.55282E-06  6364   0.120E-02    0.127E-03
DAV:  10    -0.130321705453E+03    0.65407E-07   -0.85440E-07  5708   0.105E-02
   1 F= -.13032171E+03 E0= -.13032171E+03  d E =-.341580E-36
  in kB     196.79816   196.44651   197.00115     0.00000    -0.00000     0.12804
  external pressure =      196.75 kB  Pullay stress =        0.00 kB
